# Phonons of Si3SnPbO9 in DFT: Si4SnPbO12

Calculated with VASP (r²SCAN+rVV10) and phonopy.

## The displacements

| Run | Atom | Displacement (Å) | Energy above the undisplaced cell (meV) | Restoring force over displacement (eV/Å²) | Electronic steps |
| --- | --- | --- | --- | --- | --- |
| 1 | O 1 | −0.0173 −0.0100 0.0000 | 4.13 | 20.109 | 11 |
| 2 | O 1 | −0.0173 0.0100 0.0000 | 10.53 | 51.670 | 15 |
| 3 | O 1 | −0.0111 0.0000 −0.0166 | 3.34 | 15.449 | 13 |
| 4 | O 19 | −0.0173 −0.0100 0.0000 | 2.59 | 11.954 | 13 |
| 5 | O 19 | −0.0173 0.0100 0.0000 | 2.64 | 11.867 | 12 |
| 6 | O 19 | −0.0111 0.0000 −0.0166 | 5.40 | 25.299 | 13 |
| 7 | O 22 | −0.0173 −0.0100 0.0000 | 2.69 | 11.844 | 12 |
| 8 | O 22 | −0.0173 0.0100 0.0000 | 3.90 | 18.261 | 13 |
| 9 | O 22 | −0.0111 0.0000 −0.0166 | 8.58 | 42.392 | 13 |
| 10 | Si 55 | −0.0173 −0.0100 0.0000 | 9.27 | 44.213 | 13 |
| 11 | Si 55 | −0.0173 0.0100 0.0000 | 9.52 | 45.596 | 13 |
| 12 | Si 55 | −0.0111 0.0000 −0.0166 | 10.00 | 48.222 | 12 |
| 13 | Sn 73 | −0.0111 0.0000 −0.0166 | 5.90 | 27.776 | 11 |
| 14 | Sn 76 | −0.0111 0.0000 −0.0166 | 5.93 | 27.953 | 18 |
| 15 | Pb 79 | −0.0111 0.0000 −0.0166 | 1.04 | 3.476 | 12 |
| 16 | Pb 82 | −0.0111 0.0000 −0.0166 | 1.05 | 3.490 | 12 |
| 17 | O 1 | 0.0173 0.0100 0.0000 | 4.47 | 19.325 | 13 |
| 18 | O 1 | 0.0173 −0.0100 0.0000 | 10.56 | 50.380 | 13 |
| 19 | O 1 | 0.0111 0.0000 0.0166 | 3.49 | 15.146 | 13 |
| 20 | O 19 | 0.0173 0.0100 0.0000 | 2.99 | 12.382 | 11 |
| 21 | O 19 | 0.0173 −0.0100 0.0000 | 2.81 | 11.842 | 13 |
| 22 | O 19 | 0.0111 0.0000 0.0166 | 5.76 | 26.998 | 12 |
| 23 | O 22 | 0.0173 0.0100 0.0000 | 2.79 | 11.867 | 11 |
| 24 | O 22 | 0.0173 −0.0100 0.0000 | 4.17 | 18.464 | 13 |
| 25 | O 22 | 0.0111 0.0000 0.0166 | 8.42 | 39.158 | 11 |
| 26 | Si 55 | 0.0173 0.0100 0.0000 | 8.78 | 42.560 | 13 |
| 27 | Si 55 | 0.0173 −0.0100 0.0000 | 10.05 | 48.829 | 13 |
| 28 | Si 55 | 0.0111 0.0000 0.0166 | 9.75 | 47.016 | 13 |
| 29 | Sn 73 | 0.0111 0.0000 0.0166 | 5.90 | 27.792 | 13 |
| 30 | Sn 76 | 0.0111 0.0000 0.0166 | 5.93 | 27.933 | 11 |
| 31 | Pb 79 | 0.0111 0.0000 0.0166 | 1.04 | 3.459 | 13 |
| 32 | Pb 82 | 0.0111 0.0000 0.0166 | 1.04 | 3.495 | 13 |

## The run that the report quotes

```
DAV:   9    -0.116317477890E+04    0.27279E-03   -0.13043E-03  1408   0.356E-01    0.736E-02
DAV:  10    -0.116317485812E+04   -0.79220E-04   -0.52926E-04  1392   0.180E-01    0.822E-02
DAV:  11    -0.116317486309E+04   -0.49661E-05   -0.78401E-05  1288   0.681E-02    0.811E-02
DAV:  12    -0.116317487242E+04   -0.93289E-05   -0.32473E-06   592   0.288E-02    0.952E-02
DAV:  13    -0.116317481723E+04    0.55186E-04   -0.16090E-04  1240   0.136E-01    0.281E-02
DAV:  14    -0.116317482003E+04   -0.27995E-05   -0.24593E-05  1000   0.289E-02    0.177E-02
DAV:  15    -0.116317482012E+04   -0.84015E-07   -0.18040E-06   544   0.207E-02
   1 F= -.11631748E+04 E0= -.11631748E+04  d E =-.270291E-45
```

```
  FREE ENERGIE OF THE ION-ELECTRON SYSTEM (eV)
  ---------------------------------------------------
  free  energy   TOTEN  =     -1163.17482012 eV

  energy  without entropy=    -1163.17482012  energy(sigma->0) =    -1163.17482012
 POSITION                                       TOTAL-FORCE (eV/Angst)
 -----------------------------------------------------------------------------------
    -12.25654     -2.63879     -7.41216         0.830864     -0.617374      0.000545
    -15.54468      3.07644     -7.41216        -0.014051     -0.004693      0.000413
    -18.85015     -2.64879     -7.41216        -0.014214     -0.004791      0.000877
    -22.61802      0.47341     -7.41216         0.029165      0.037970      0.000304
    -16.00709      0.47341     -7.41216        -0.008173      0.016114      0.000813
     -9.39617      0.47341     -7.41216        -0.000432      0.012077      0.000656
    -14.72471     -3.54985     -7.41216        -0.026702     -0.044659     -0.000391
    -18.03017      2.17538     -7.41216         0.004801     -0.005819     -0.000253
    -11.41924      2.17538     -7.41216         0.011539     -0.001118     -0.000026
     -3.82569      0.47341     -2.47072         0.003179      0.011388     -0.000902
    -17.04754      0.47341     -2.47072        -0.000667      0.012735      0.000050
    -10.43661      0.47341     -2.47072        -0.001491      0.013929     -0.000846
    -14.20448     -2.64879     -2.47072         0.011529     -0.007659      0.000371
     -7.59356     -2.64879     -2.47072         0.009252     -0.009016     -0.002430
    -10.89902      3.07644     -2.47072         0.009136     -0.006992      0.000401
    -11.71900     -3.54985     -2.47072        -0.009740     -0.008085     -0.000549
    -15.02446      2.17538     -2.47072        -0.010485     -0.006801      0.001717
     -8.41353      2.17538     -2.47072        -0.012064     -0.004650     -0.000475
    -14.19217     -1.40711     -8.76348        -0.051783      0.028385     -0.038450
    -17.49764      4.31812     -8.76348        -0.007406     -0.004796      0.000233
    -20.80310     -1.40711     -8.76348        -0.005364      0.004290     -0.000036
     -7.34436      1.54388     -6.06085        -0.005163     -0.000607     -0.002182
    -20.56621      1.54388     -6.06085        -0.047900      0.054530     -0.053048
    -13.95528      1.54388     -6.06085        -0.002357      0.008318     -0.002867
    -18.12903     -0.13677     -6.06085        -0.006821      0.006180     -0.001882
    -11.51810     -0.13677     -6.06085         0.012367      0.005184     -0.001580
     -4.90717     -0.13677     -6.06085         0.007594     -0.004022     -0.002748
    -18.12903     -0.13677     -8.76348        -0.004088      0.001669      0.000185
    -11.51810     -0.13677     -8.76348         0.015144     -0.000045     -0.000529
    -24.73995     -0.13677     -8.76348         0.010107     -0.008820      0.000022
    -17.26074     -4.18135     -8.76348        -0.001820      0.003451     -0.001052
    -20.56621      1.54388     -8.76348        -0.045107      0.059776      0.050915
    -13.95528      1.54388     -8.76348         0.000538      0.013335      0.000731
     -5.87750      1.54388     -1.11940         0.000366      0.008073     -0.001037
     -9.18296     -4.18135     -1.11940        -0.000353      0.004139     -0.003917
    -12.48842      1.54388     -1.11940        -0.004848      0.006199      0.007026
     -8.94607      4.31812     -1.11940         0.005458     -0.002855     -0.000151
    -12.25153     -1.40711     -1.11940         0.001210     -0.000582     -0.000094
     -5.64060     -1.40711     -1.11940         0.010499     -0.005725     -0.003811
    -14.92560     -0.13677     -1.11940        -0.002235     -0.000806      0.006183
     -8.31468     -0.13677     -1.11940        -0.007400      0.000099     -0.007914
     -1.70375     -0.13677     -1.11940        -0.007484     -0.006111     -0.001022
    -18.86246     -1.40711     -3.82204        -0.004867     -0.000281      0.003235
    -12.25153     -1.40711     -3.82204         0.004796     -0.006105      0.006723
     -5.64060     -1.40711     -3.82204         0.000259     -0.003957      0.001977
    -14.92560     -0.13677     -3.82204        -0.005355      0.005222      0.011221
     -8.31468     -0.13677     -3.82204        -0.005626     -0.000991      0.000229
    -21.53653     -0.13677     -3.82204         0.001223      0.003789     -0.001979
    -14.19217     -1.40711     -6.06085        -0.046293      0.028165      0.035831
     -7.58125     -1.40711     -6.06085        -0.001845     -0.005221     -0.003647
    -20.80310     -1.40711     -6.06085         0.000531      0.004080     -0.001982
     -5.87750      1.54388     -3.82204         0.003038     -0.000102      0.003820
    -19.09935      1.54388     -3.82204        -0.001987      0.000552     -0.004814
    -12.48842      1.54388     -3.82204         0.003821      0.003686      0.005888
    -13.80616     -2.20088     -7.41216        -0.458708      0.148310      0.001369
    -17.11162      3.52435     -7.41216         0.008602      0.011272      0.001662
    -20.41708     -2.20088     -7.41216         0.006539      0.000139      0.000902
    -21.44664      1.60646     -7.41216        -0.183783      0.297804      0.001127
    -14.83571      1.60646     -7.41216         0.009308     -0.013397      0.000810
     -8.22479      1.60646     -7.41216         0.010753     -0.007813      0.001745
    -14.32915     -5.13081     -7.41216        -0.040728      0.033958      0.001278
    -17.63461      0.59442     -7.41216         0.004266     -0.003597      0.001330
    -11.02369      0.59442     -7.41216        -0.012727     -0.005877      0.001215
     -4.99706      1.60646     -2.47072        -0.008153     -0.005369     -0.002004
    -18.21892      1.60646     -2.47072        -0.002488     -0.006084      0.005488
    -11.60799      1.60646     -2.47072        -0.002675     -0.008197     -0.007134
    -12.63755     -2.20088     -2.47072        -0.004414      0.010537     -0.003335
     -6.02662     -2.20088     -2.47072        -0.002996      0.010224      0.000839
     -9.33209      3.52435     -2.47072        -0.000920      0.007310     -0.002016
    -12.11455     -5.13081     -2.47072         0.005717      0.001717      0.001516
    -15.42002      0.59442     -2.47072         0.008919     -0.002028     -0.009689
     -8.80909      0.59442     -2.47072         0.010463     -0.002704      0.004131
     -6.61093     -0.00000      0.00000        -0.013278     -0.016925      0.016378
     -0.00000      0.00000      0.00000         0.002641      0.004600      0.002930
    -13.22185     -0.00000      0.00000         0.010595     -0.021592     -0.018154
     -6.61093      0.00000     -4.94144         0.001918      0.005040     -0.001018
    -19.83278     -0.00000     -4.94144         0.011706     -0.021324      0.018049
    -13.22185      0.00000     -4.94144        -0.013118     -0.018210     -0.017280
     -6.61093      3.81682      0.00000        -0.003841     -0.004444     -0.000963
     -9.91639     -1.90841      0.00000         0.015908      0.000519      0.006387
     -3.30546     -1.90841      0.00000         0.003074      0.015036     -0.008428
    -16.52732     -1.90841     -4.94144         0.016043     -0.000898     -0.005965
     -9.91639     -1.90841     -4.94144         0.003754      0.015300      0.008692
    -13.22185      3.81682     -4.94144        -0.004672     -0.003955      0.000388
 -----------------------------------------------------------------------------------
    total drift:                                0.000892     -0.008239      0.001358
```

## Frequencies at the wave vectors that the supercell holds, in THz

(−0.333, −0.333, 0.333): 1.27 1.36 1.38 1.64 1.81 2.08 2.46 2.62 3.16 3.23 3.50 3.92 4.46 4.58 4.95 5.13 5.15 5.33 5.41 5.72 5.79 5.80 6.26 6.28 6.84 7.04 7.10 7.32 7.42 7.68 8.27 8.33 8.49 8.81 9.48 10.23 11.34 11.49 11.53 11.74 11.91 11.98 12.11 12.19 13.15 13.25 13.55 14.02 14.11 14.23 14.40 14.45 15.43 15.67 15.77 15.97 16.37 16.38 16.73 16.84 19.40 19.57 22.80 22.92 23.11 23.35 27.60 27.86 27.87 28.27 28.65 29.09 29.19 29.76 29.99 30.10 30.39 30.83 30.93 31.29 31.95 32.23 32.38 32.65

Further known sources of error: the electrons' incomplete convergence; the phonons' missing dipole–dipole term.
